# A shear to the peak of the stress for S32: TlAgAs3AuO9

Its self-consistent runs, the preliminary ones and those for corrections included. Energies and band edges depend on the cutoff and k-points, and different programs and functionals share no zero. A gap that is reported also takes in k-points off these meshes
| Program | Functional | Cutoff (eV) | Cell | Å³/atom | k-points | Energy (eV) | Band edges on its mesh (eV) | Pressure (GPa) | Largest force (eV/Å) |
| --- | --- | --- | --- | --- | --- | --- | --- | --- | --- |
| Our DFT code | r2scan+rvv10 | 500 | Tl2Ag2Au2As6O18 | 12.899 | 12 | −103830.01640 | 9.5404 11.2001 | 0.000 | 0.0096 |
| Our DFT code | r2scan+rvv10 | 500 | Tl2Ag2Au2As6O18 | 12.899 | 37 | −103830.01717 | 9.5340 11.2001 | 0.000 | 0.0090 |
| Our DFT code | r2scan+rvv10 | 500 | Tl2Ag2Au2As6O18 | 12.899 | 17 | −103830.01466 | 9.4822 11.1906 | 0.016 | 0.0015 |
| Our DFT code | r2scan+rvv10 | 500 | Tl2Ag2Au2As6O18 | 13.028 | 17 | −103829.98849 | 9.3165 11.0126 | −1.065 | 0.0009 |
| Our DFT code | r2scan+rvv10 | 500 | Tl2Ag2Au2As6O18 | 13.028 | 17 | −103829.99026 | 9.3231 11.0076 | −1.067 | 0.0006 |
| Our DFT code | r2scan+rvv10 | 500 | Tl2Ag2Au2As6O18 | 13.028 | 17 | −103829.98356 | 9.2346 10.9426 | −1.023 | 0.0010 |
| Our DFT code | r2scan+rvv10 | 500 | Tl2Ag2Au2As6O18 | 12.900 | 17 | −103830.01467 | 9.4799 11.1877 | −0.001 | 0.0014 |
| Our DFT code | r2scan+rvv10 | 500 | Tl2Ag2Au2As6O18 | 12.906 | 17 | −103829.97096 | 9.4794 11.1447 | −0.026 | 0.0020 |
| Our DFT code | r2scan+rvv10 | 500 | Tl2Ag2Au2As6O18 | 12.903 | 17 | −103829.97097 | 9.4841 11.1493 | 0.001 | 0.0017 |
| Our DFT code | r2scan+rvv10 | 500 | Tl2Ag2Au2As6O18 | 12.906 | 17 | −103829.82445 | 9.4756 11.0906 | −0.058 | 0.0012 |
| Our DFT code | r2scan+rvv10 | 500 | Tl2Ag2Au2As6O18 | 12.900 | 17 | −103829.82445 | 9.4883 11.1028 | −0.005 | 0.0007 |
| Our DFT code | r2scan+rvv10 | 500 | Tl2Ag2Au2As6O18 | 12.896 | 17 | −103829.56960 | 9.4748 11.0532 | −0.041 | 0.0019 |
| Our DFT code | r2scan+rvv10 | 500 | Tl2Ag2Au2As6O18 | 12.891 | 17 | −103829.56933 | 9.4827 11.0608 | 0.001 | 0.0006 |
| Our DFT code | r2scan+rvv10 | 500 | Tl2Ag2Au2As6O18 | 12.882 | 17 | −103829.19855 | 9.4585 11.0214 | 0.043 | 0.0005 |
| Our DFT code | r2scan+rvv10 | 500 | Tl2Ag2Au2As6O18 | 12.888 | 17 | −103829.19829 | 9.4452 11.0096 | 0.006 | 0.0011 |
| Our DFT code | r2scan+rvv10 | 500 | Tl2Ag2Au2As6O18 | 12.885 | 17 | −103828.71066 | 9.3910 10.9682 | 0.133 | 0.0065 |
| Our DFT code | r2scan+rvv10 | 500 | Tl2Ag2Au2As6O18 | 12.905 | 17 | −103828.71048 | 9.3498 10.9323 | 0.017 | 0.0057 |
| Our DFT code | r2scan+rvv10 | 500 | Tl2Ag2Au2As6O18 | 12.923 | 17 | −103828.12494 | 9.2418 10.8997 | 0.283 | 0.0087 |
| Our DFT code | r2scan+rvv10 | 500 | Tl2Ag2Au2As6O18 | 12.967 | 17 | −103828.12764 | 9.1540 10.8408 | 0.084 | 0.0033 |
| Our DFT code | r2scan+rvv10 | 500 | Tl2Ag2Au2As6O18 | 12.983 | 17 | −103828.12841 | 9.1264 10.8213 | 0.003 | 0.0053 |
| Our DFT code | r2scan+rvv10 | 500 | Tl2Ag2Au2As6O18 | 13.060 | 17 | −103827.50959 | 8.8872 10.7710 | 0.334 | 0.0029 |
| Our DFT code | r2scan+rvv10 | 500 | Tl2Ag2Au2As6O18 | 13.131 | 17 | −103827.51276 | 8.7565 10.6694 | 0.071 | 0.0091 |
| Our DFT code | r2scan+rvv10 | 500 | Tl2Ag2Au2As6O18 | 13.148 | 17 | −103827.51169 | 8.7256 10.6518 | 0.012 | 0.0058 |
| Our DFT code | r2scan+rvv10 | 500 | Tl2Ag2Au2As6O18 | 12.944 | 17 | −103828.42833 | 9.2409 10.8654 | −0.049 | 0.0058 |
| Our DFT code | r2scan+rvv10 | 500 | Tl2Ag2Au2As6O18 | 12.937 | 17 | −103828.42845 | 9.2545 10.8804 | 0.008 | 0.0086 |
| Our DFT code | r2scan+rvv10 | 500 | Tl2Ag2Au2As6O18 | 12.960 | 17 | −103828.28007 | 9.1913 10.8455 | −0.025 | 0.0093 |
